# Local structure and the atoms' vibrations: PoGeO3, polymorph S8

The nominal charges in PoGeO3 are Po +2, Ge +4 and O -2.

Local structure and the atoms' vibrations of polymorph S8: near contacts, from PET-MAD's harmonic phonons
| Pair | Contacts in the primitive cell | Mean length (Å) | Static variance (Å²) | Thermal σ² at 20 K (Å²) | At 300 K | Range of lengths (Å) | Range of σ² at 300 K |
| --- | --- | --- | --- | --- | --- | --- | --- |
| Ge–O | 48 | 1.750 | 0.0001 | 0.0018 | 0.0020 | 1.727 to 1.771 | 0.0019 to 0.0021 |
| Po–O | 24 | 2.135 | 0.0058 | 0.0024 | 0.0039 | 2.041 to 2.271 | 0.0024 to 0.0065 |

The atoms' vibrations in S8, where β is the reduced partition function ratio for a nominal isotope one unit heavier than the element's mean mass
| Element | Kinetic energy at 300 K (meV) | Mean force constant (N/m) | 1000 ln β per mass unit at 300 K | At 600 K |
| --- | --- | --- | --- | --- |
| O | 55.69 | 253 | 38.49 | 10.81 |
| Ge | 47.65 | 581 | 4.66 | 1.28 |
| Po | 39.90 | 194 | not calculated | not calculated |

Limits and warnings
The motion is harmonic, so the peaks are symmetric. These values have no error bar of their own. In a shaken cell the potential's harmonic forces are 0.99 times r²SCAN+rVV10's, and σ² goes as the inverse square root of that ratio when cold and as its inverse when hot.
For these phonons DFT's structure of S8 was relaxed afresh in PET-MAD, which changed it by 1.2% in volume and up to 0.31 Å in an atom's place. The phonons are those of the result, which can differ from the search's structure too.
No separate long-range electric term is added to the phonons, so the splitting of longitudinal from transverse optical modes is missing at Γ and rough near it.
No neutron scattering length is tabulated for Po in pymatgen, so no G(r) is given for neutrons.

Potential
The potential here is PET-MAD (pet-mad-s v1.6.0), an open one that learned r²SCAN and covers these elements. It has no spin–orbit coupling, and no bar covers that. Po is given a mass of 208.98, and the heat and damage of radioactive decay are left out.

Wall time and hardware
The phonons and the pair distributions, in PET-MAD, for S8 (60 atoms in the cell): 236 s on 60 CPU cores, of which the potential used 20.
